# Thermodynamic integration for F2-1: TaVAu2O6

Its self-consistent runs, the preliminary ones and those for corrections included. Energies and band edges depend on the cutoff and k-points, and different programs and functionals share no zero
| Program | Functional | Cutoff (eV) | Cell | Å³/atom | k-points | Energy (eV) | Pressure (GPa) | Largest force (eV/Å) |
| --- | --- | --- | --- | --- | --- | --- | --- | --- |
| VASP | r2scan+rvv10 | 600 | Au4Ta2V2O12 | 13.321 | 24 | −439.21888 | −0.114 | 0.0552 |
| VASP | r2scan+rvv10 | 600 | Au8Ta4V4O24 | 13.005 | 10 | −873.90539 | −2.162 | 5.7677 |
| VASP | r2scan+rvv10 | 600 | Au4Ta2V2O12 | 13.807 | 20 | −430.14647 | −7.395 | 5.4138 |
| VASP | r2scan+rvv10 | 600 | Au8Ta4V4O24 | 15.654 | 10 | −834.12882 | 0.906 | 17.7761 |
| VASP | r2scan+rvv10 | 600 | Au4Ta2V2O12 | 14.358 | 20 | −426.31262 | −5.224 | 5.0253 |
| VASP | r2scan+rvv10 | 600 | Au8Ta4V4O24 | 14.082 | 10 | −866.89154 | −4.598 | 6.9491 |
| VASP | r2scan+rvv10 | 600 | Au4Ta2V2O12 | 13.960 | 20 | −434.20166 | −4.495 | 5.6628 |
| VASP | r2scan+rvv10 | 600 | Au8Ta4V4O24 | 15.345 | 10 | −841.63030 | −2.626 | 9.5280 |
| VASP | r2scan+rvv10 | 600 | Au4Ta2V2O12 | 14.415 | 20 | −431.79827 | −7.489 | 5.2641 |
| VASP | r2scan+rvv10 | 600 | Au8Ta4V4O24 | 14.400 | 10 | −833.82989 | −6.244 | 8.7237 |
| VASP | r2scan+rvv10 | 600 | Au4Ta2V2O12 | 13.622 | 20 | −435.47436 | −5.645 | 4.7673 |
| VASP | r2scan+rvv10 | 600 | Au8Ta4V4O24 | 13.238 | 10 | −874.57466 | −2.205 | 4.0369 |
| VASP | r2scan+rvv10 | 600 | Au4Ta2V2O12 | 13.096 | 20 | −436.07083 | −1.810 | 3.9830 |
| VASP | r2scan+rvv10 | 600 | Au8Ta4V4O24 | 14.558 | 10 | −848.32177 | −3.910 | 9.2270 |
| VASP | r2scan+rvv10 | 600 | Au4Ta2V2O12 | 15.267 | 20 | −418.69709 | 0.870 | 8.3999 |
| VASP | r2scan+rvv10 | 600 | Au8Ta4V4O24 | 14.583 | 10 | −833.95537 | −6.191 | 6.4799 |
| VASP | r2scan+rvv10 | 600 | Au4Ta2V2O12 | 16.584 | 20 | −417.34108 | −10.875 | 6.7757 |
